# Ideal strength: Y12ZnSn4, polymorph F2 (part 1 of 2)

Y12ZnSn4 is treated as an alloy, with no charges.

## Ideal strength of Y12ZnSn4, polymorph F2

The ideal strength is the highest stress that a perfect crystal bears before it gives way. A real one fails at its flaws far sooner, but the ideal strength sets the limit, and shows which bonds go first and whether shear or tension is the easier way to fail.

The values are for this polymorph's structure F2-3.

The settings and the unstrained structure are those of the elastic constants: VASP with plane waves up to 600 eV and r²SCAN+rVV10, in a cell of 34 atoms with a 6×4×4 k-mesh. In this calculation the cell at rest has no gap, so every cell's levels are filled by linear tetrahedra, whether or not its distortion opens one. There is no spin polarisation or spin–orbit coupling. A load is applied in steps, each to the last one's relaxed cell. One strain is imposed, and the other five and the atoms relax until those stresses match the unstrained cell's, to forces under 10 meV/Å, or 20 after eight points. A relaxation starts from a guess in the open learned potential PET-OMat, where that stays near the start. That guess could break a bond too soon, so where the stress falls by over 3% straight after its highest, the step is done again without it. A load ends once its stress has fallen by about 2% from its highest, or after twelve steps or 1,200 core-hours, or at a step that doesn't settle. So only the first peak is found, which may be a slip or a change of structure rather than a fracture. The first pull is across the most widely spaced planes. The shear slides the most widely spaced planes along their shortest repeat, in one sense only. The cell keeps whatever symmetry the load leaves it, so a weaker way of failing that breaks that symmetry, or needs a larger cell, would be missed. The numbers of k-points and of points in the Fourier grids stay as they were, so along a stretch the k-mesh gets finer and the grids coarser.

For each point the listings have VASP's last cycle, its energy in eV and its stress, and then the largest force. The stress is in kbar, in the order xx, yy, zz, xy, yz, zx, and is positive in compression. In the tables it is multiplied by −0.1 and resolved on the load. It is the true stress, and the strain is the engineering one. Normal stresses first have the finite basis's offset taken off, which is 0.051 GPa, with tension positive, times the unstrained volume over the cell's own. The unstrained cell keeps a stress of 0.013 -0.009 -0.012 0.000 -0.005 0.000 GPa, with tension positive and in the order xx, yy, zz, yz, xz, xy. Indices are the conventional cell's, and Cartesian directions refer to the frame that has x along a and y along b. The unstrained cell's last point was:

```
DAV:  14    -0.711065713735E+03   -0.17462E-09   -0.86813E-08 13680   0.450E-03
   1 F= -.71106571E+03 E0= -.71106571E+03  d E =0.000000E+00
  in kB      -0.63844    -0.42214    -0.39242     0.00000    -0.00000     0.04713
```

### The pull along [1 0 2]

In Cartesian axes the pull is along (0.00, 0.00, 1.00). Each step adds a strain of 4% to the last cell.

Step 1:

```
point 1
DAV:  14    -0.710708576777E+03    0.12390E-06   -0.23786E-06 18405   0.190E-02
   1 F= -.71070858E+03 E0= -.71070858E+03  d E =0.000000E+00
  in kB       0.38967     1.53262   -20.65088     0.00000    -0.00000    -0.27945
  largest force 156.7 meV/Å
point 2
DAV:  13    -0.710756807035E+03   -0.27924E-06   -0.16519E-05 23025   0.304E-02
   1 F= -.71075681E+03 E0= -.71075681E+03  d E =0.000000E+00
  in kB      -0.27948    -0.85286   -24.75424     0.00000    -0.00000     0.38040
  largest force 75.0 meV/Å
point 3
DAV:  11    -0.710762353853E+03   -0.78323E-06   -0.74919E-06 20925   0.248E-02
   1 F= -.71076235E+03 E0= -.71076235E+03  d E =0.000000E+00
  in kB      -0.73381    -0.63856   -25.00276    -0.00000    -0.00000    -0.03353
  largest force 17.7 meV/Å
point 4
DAV:  10    -0.710762853758E+03   -0.54459E-06   -0.15563E-06 17955   0.168E-02
   1 F= -.71076285E+03 E0= -.71076285E+03  d E =0.000000E+00
  in kB      -0.69822    -0.38255   -25.05417    -0.00000    -0.00000     0.06068
  largest force 9.2 meV/Å
point 5
DAV:   9    -0.710763007174E+03   -0.71496E-06   -0.22238E-06 18225   0.202E-02
   1 F= -.71076301E+03 E0= -.71076301E+03  d E =0.000000E+00
  in kB      -0.63585    -0.36675   -25.07946    -0.00000    -0.00000     0.12477
  largest force 7.1 meV/Å
```

The last point's cell, positions and forces are:

```
  volume of cell :     1010.21
      direct lattice vectors                 reciprocal lattice vectors
    -0.000000000  9.085925561 -0.000000000    -0.048879861  0.110060334  0.046481561
   -10.269406871 -4.542962781 -0.042321778    -0.097379075  0.000000000  0.000598804
     0.066577299 -4.542962781 10.826966220    -0.000380647  0.000000000  0.092364317

 POSITION                                       TOTAL-FORCE (eV/Angst)
 -----------------------------------------------------------------------------------
     -6.98252     -0.00000      9.73579         0.003231      0.000000     -0.000209
     -4.85914     -4.54296      9.06181         0.000478     -0.000000     -0.002566
     -0.00992      2.24429      5.35038         0.000635     -0.000023      0.001086
     -0.00992     -2.24429      5.35038         0.000635      0.000023      0.001086
     -8.24893     -4.54296      7.50014        -0.000951     -0.000000     -0.000584
     -8.34937      0.00000      7.30052         0.002651      0.000000     -0.000793
     -2.02799      0.00000      3.15088         0.001204      0.000000      0.000769
     -2.04337      4.54296      3.22272         0.002223      0.000000      0.003748
     -2.08895      0.00000      7.52118        -0.001732      0.000000      0.002845
     -2.05952      4.54296      7.56583         0.003486      0.000000     -0.000498
     -8.20379     -0.00000      3.10642         0.000193      0.000000      0.000142
     -5.11870     -2.67502      2.77375         0.003823     -0.000057     -0.000386
     -5.11513     -4.54296      5.55947         0.001859      0.000000      0.000095
     -5.11540     -0.00000      5.06322         0.001416      0.000000     -0.000413
     -9.99142      0.00000     10.69736        -0.002332      0.000000      0.001913
     -0.17666      0.00000     10.75897         0.000001     -0.000000     -0.000400
     -5.10973      0.00000      1.12139         0.001942      0.000000      0.000485
     -4.33352      0.00000     10.72814        -0.006437     -0.000000      0.001436
     -2.53680      2.68095     10.73110        -0.001009     -0.001285     -0.001603
     -5.17070     -1.93368      7.97114        -0.007069      0.000632     -0.000258
     -5.11870      2.67502      2.77375         0.003823      0.000057     -0.000386
     -7.51560     -6.50860     10.76384        -0.000118      0.002855      0.000739
     -2.53680     -2.68095     10.73110        -0.001009      0.001285     -0.001603
     -5.17070      1.93368      7.97114        -0.007069     -0.000632     -0.000258
     -8.22301     -4.54296      3.25450         0.002298     -0.000000     -0.003994
     -7.51560     -2.57733     10.76384        -0.000118     -0.002855      0.000739
     -7.22305      2.28452      5.35273         0.000778      0.000648     -0.002926
    -10.23197     -2.28154      2.06881        -0.002897      0.002112      0.001248
      0.02158      2.24445      8.57402         0.000550     -0.000305     -0.000448
     -3.03746     -2.26634      5.38281         0.000541      0.000092      0.001562
     -3.03746      2.26634      5.38281         0.000541     -0.000092      0.001562
      0.02158     -2.24445      8.57402         0.000550      0.000305     -0.000448
    -10.23197      2.28154      2.06881        -0.002897     -0.002112      0.001248
     -7.22305     -2.28452      5.35273         0.000778     -0.000648     -0.002926
 -----------------------------------------------------------------------------------
    total drift:                               -0.007448     -0.000063     -0.000110
```

Step 2:

```
point 1
DAV:  14    -0.709856138114E+03    0.41200E-06   -0.31382E-06 19080   0.208E-02
   1 F= -.70985614E+03 E0= -.70985614E+03  d E =0.000000E+00
  in kB       0.00373     2.61812   -43.61925    -0.00000    -0.00000    -0.15183
  largest force 166.9 meV/Å
point 2
DAV:  13    -0.709880862221E+03   -0.21778E-06   -0.11618E-05 22560   0.243E-02
   1 F= -.70988086E+03 E0= -.70988086E+03  d E =0.000000E+00
  in kB      -0.62192    -0.77539   -45.77765     0.00000    -0.00000     0.57896
  largest force 60.5 meV/Å
point 3
DAV:  11    -0.709886522666E+03   -0.14533E-05   -0.75182E-06 20880   0.213E-02
   1 F= -.70988652E+03 E0= -.70988652E+03  d E =0.000000E+00
  in kB      -0.84897    -0.53096   -44.85906     0.00000    -0.00000     0.01766
  largest force 17.8 meV/Å
point 4
DAV:  11    -0.709887676950E+03   -0.11773E-05   -0.39368E-06 19800   0.196E-02
   1 F= -.70988768E+03 E0= -.70988768E+03  d E =0.000000E+00
  in kB      -0.71109    -0.35171   -44.56106     0.00000    -0.00000     0.02175
  largest force 13.3 meV/Å
point 5
DAV:  10    -0.709888356863E+03   -0.72932E-06   -0.27780E-06 18810   0.184E-02
   1 F= -.70988836E+03 E0= -.70988836E+03  d E =0.000000E+00
  in kB      -0.55785    -0.32476   -44.18049     0.00000    -0.00000     0.07229
  largest force 8.4 meV/Å
point 6
DAV:  11    -0.709889491935E+03   -0.12939E-05   -0.49829E-06 20520   0.167E-02
   1 F= -.70988949E+03 E0= -.70988949E+03  d E =0.000000E+00
  in kB      -0.54435    -0.41839   -43.62229     0.00000    -0.00000     0.04524
  largest force 13.4 meV/Å
point 7
DAV:  13    -0.709891658648E+03   -0.44732E-06   -0.56983E-06 20925   0.192E-02
   1 F= -.70989166E+03 E0= -.70989166E+03  d E =0.000000E+00
  in kB      -0.51989    -0.52678   -42.39638     0.00000    -0.00000    -0.08125
  largest force 49.3 meV/Å
point 8
DAV:  11    -0.709893800158E+03   -0.38979E-06   -0.28024E-06 18765   0.182E-02
   1 F= -.70989380E+03 E0= -.70989380E+03  d E =0.000000E+00
  in kB      -0.59223    -0.64953   -42.26013     0.00000    -0.00000     0.02597
  largest force 34.3 meV/Å
point 9
DAV:  11    -0.709896028891E+03   -0.11149E-05   -0.64850E-06 20565   0.206E-02
   1 F= -.70989603E+03 E0= -.70989603E+03  d E =0.000000E+00
  in kB      -0.67310    -0.67518   -42.05378     0.00000    -0.00000     0.13024
  largest force 20.5 meV/Å
point 10
DAV:  12    -0.709893368980E+03   -0.11142E-05   -0.62703E-06 21900   0.190E-02
   1 F= -.70989337E+03 E0= -.70989337E+03  d E =0.000000E+00
  in kB      -0.57488    -0.61664   -41.33100     0.00000    -0.00000    -0.00929
  largest force 75.0 meV/Å
point 11
DAV:  11    -0.709897602033E+03   -0.16653E-05   -0.89035E-06 20745   0.236E-02
   1 F= -.70989760E+03 E0= -.70989760E+03  d E =0.000000E+00
  in kB      -0.57016    -0.36900   -41.87643     0.00000    -0.00000     0.03085
  largest force 16.3 meV/Å
point 12
DAV:  11    -0.709898455103E+03   -0.41263E-06   -0.35297E-06 19575   0.169E-02
   1 F= -.70989846E+03 E0= -.70989846E+03  d E =0.000000E+00
  in kB      -0.59802    -0.31578   -41.57324     0.00000    -0.00000    -0.00368
  largest force 17.1 meV/Å
```

The last point's cell, positions and forces are:

```
  volume of cell :     1027.12
      direct lattice vectors                 reciprocal lattice vectors
    -0.000000000  8.942523376  0.000000000    -0.049652691  0.111825260  0.045183275
   -10.202106199 -4.471261688 -0.145231259    -0.098040938 -0.000000000  0.001542757
     0.177197654 -4.471261688 11.260767288    -0.001264444 -0.000000000  0.088823792

 POSITION                                       TOTAL-FORCE (eV/Angst)
 -----------------------------------------------------------------------------------
     -6.99687      0.00000      9.72910         0.001389      0.000000      0.004211
     -4.78369     -4.47126      9.41260         0.000357      0.000000      0.004329
      0.07441      2.06500      5.51449        -0.000650      0.000314     -0.006025
      0.07441     -2.06500      5.51449        -0.000650     -0.000314     -0.006025
     -8.10058     -4.47126      7.74095         0.006833      0.000000      0.003848
     -8.33778     -0.00000      7.28268         0.007078      0.000000      0.014641
     -2.00996      0.00000      3.20463         0.001843     -0.000000     -0.001854
     -1.85349      4.47126      3.49629        -0.002813     -0.000000     -0.002243
     -1.95742      0.00000      7.77843         0.005330      0.000000      0.002041
     -1.95959      4.47126      7.83770        -0.002919     -0.000000     -0.005894
     -8.09749     -0.00000      3.16254         0.008441     -0.000000     -0.006091
     -4.90418     -2.57239      2.98998        -0.004544      0.006758      0.003068
     -5.01641     -4.47126      5.78025         0.001672     -0.000000     -0.001809
     -5.00442      0.00000      5.30825        -0.002012      0.000000      0.002688
     -9.82880      0.00000     11.04428         0.002480      0.000000      0.001004
      0.04362     -0.00000     11.22894         0.003530     -0.000000     -0.001618
     -4.98072      0.00000      1.08590        -0.003281      0.000000      0.011436
     -5.04850      4.47126      0.22192         0.008943     -0.000000     -0.008894
     -2.47538      2.46752     11.06215        -0.000389     -0.004117     -0.000420
     -5.05789     -1.83245      8.21746        -0.000363      0.001152      0.001030
     -4.90418      2.57239      2.98998        -0.004544     -0.006758      0.003068
     -7.27720     -6.39954     11.13967        -0.002935     -0.003135     -0.006391
     -2.47538     -2.46752     11.06215        -0.000389      0.004117     -0.000420
     -5.05789      1.83245      8.21746        -0.000363     -0.001152      0.001030
     -7.98949     -4.47126      3.11286        -0.004550     -0.000000     -0.007821
     -7.27720     -2.54299     11.13967        -0.002935      0.003135     -0.006391
     -7.11222      2.26520      5.43742        -0.008565     -0.000986      0.014826
    -10.13759     -2.24876      2.03325        -0.000284      0.001633     -0.000455
      0.07807      2.22080      8.94027         0.004257     -0.003049     -0.001107
     -2.91473     -2.23177      5.61940        -0.002686      0.000824     -0.008513
     -2.91473      2.23177      5.61940        -0.002686     -0.000824     -0.008513
      0.07807     -2.22080      8.94027         0.004257      0.003049     -0.001107
    -10.13759      2.24876      2.03325        -0.000284     -0.001633     -0.000455
     -7.11222     -2.26520      5.43742        -0.008565      0.000986      0.014826
 -----------------------------------------------------------------------------------
    total drift:                               -0.000899      0.000163      0.003890
```

Step 3:

```
point 1
DAV:  15    -0.708587190478E+03    0.23325E-06   -0.83921E-06 18585   0.182E-02
   1 F= -.70858719E+03 E0= -.70858719E+03  d E =0.000000E+00
  in kB       0.58010     0.33947   -60.52046     0.00000     0.00000    -0.14205
  largest force 90.2 meV/Å
point 2
DAV:  12    -0.708597513667E+03   -0.16745E-05   -0.15446E-05 24945   0.255E-02
   1 F= -.70859751E+03 E0= -.70859751E+03  d E =0.000000E+00
  in kB      -0.57816    -0.58845   -61.11794    -0.00000     0.00000     0.42252
  largest force 39.9 meV/Å
point 3
DAV:  11    -0.708599942217E+03   -0.10242E-05   -0.73514E-06 20430   0.223E-02
   1 F= -.70859994E+03 E0= -.70859994E+03  d E =0.000000E+00
  in kB      -0.85027    -0.69645   -60.49595    -0.00000     0.00000     0.02305
  largest force 17.1 meV/Å
point 4
DAV:  10    -0.708600369413E+03   -0.13715E-05   -0.58013E-06 22470   0.171E-02
   1 F= -.70860037E+03 E0= -.70860037E+03  d E =0.000000E+00
  in kB      -0.52352    -0.40306   -60.52434    -0.00000     0.00000     0.11647
  largest force 11.8 meV/Å
point 5
DAV:   8    -0.708600498669E+03   -0.15661E-05   -0.16808E-05 30975   0.274E-02
   1 F= -.70860050E+03 E0= -.70860050E+03  d E =0.000000E+00
  in kB      -0.51763    -0.35686   -60.42650    -0.00000     0.00000     0.13846
  largest force 4.4 meV/Å
```

The last point's cell, positions and forces are:

```
  volume of cell :     1046.03
      direct lattice vectors                 reciprocal lattice vectors
    -0.000000022  8.794316808  0.000000019    -0.049903604  0.113709799  0.043489831
   -10.158873315 -4.397158429 -0.160138285    -0.098460869 -0.000000000  0.001570503
     0.186801337 -4.397158429 11.711291006    -0.001346338 -0.000000000  0.085409157

 POSITION                                       TOTAL-FORCE (eV/Angst)
 -----------------------------------------------------------------------------------
     -6.91303     -0.00000     10.06403         0.000788      0.000000     -0.000485
     -4.75950     -4.39716      9.92820        -0.000171     -0.000000      0.000980
      0.08464      2.05786      5.69734         0.001176      0.001376     -0.000762
      0.08464     -2.05786      5.69734         0.001176     -0.001376     -0.000762
     -8.09034     -4.39716      8.02408         0.002734      0.000000      0.000835
     -8.28123     -0.00000      7.59369        -0.000693     -0.000000      0.000891
     -1.97967     -0.00000      3.32927        -0.000772     -0.000000     -0.000638
     -1.83423      4.39716      3.59957         0.001776      0.000000     -0.004000
     -1.88941     -0.00000      8.00846        -0.000681      0.000000     -0.000865
     -1.95325      4.39716      8.11983        -0.000455     -0.000000      0.000124
     -8.02675     -0.00000      3.27255         0.001215      0.000000     -0.000104
     -4.89446     -2.51765      3.15447         0.000373     -0.001994     -0.000177
     -4.99878     -4.39716      5.96513         0.000392      0.000000     -0.002294
     -4.97241     -0.00000      5.56079        -0.000461     -0.000000      0.000712
     -9.75891     -0.00000     11.50727         0.000938     -0.000000      0.001401
      0.04553     -0.00000     11.68344         0.000426     -0.000000      0.001402
     -4.96400     -0.00000      1.16672        -0.000032      0.000000     -0.001021
     -5.11047      4.39716      0.33863         0.000001     -0.000000      0.002278
     -2.50502      2.41085     11.45228         0.000029     -0.003682      0.001476
     -4.99578     -1.81603      8.55233         0.000646     -0.000202      0.000486
     -4.89446      2.51765      3.15447         0.000373      0.001994     -0.000177
     -7.21585     -6.26827     11.53207        -0.001018     -0.000475     -0.001240
     -2.50502     -2.41085     11.45228         0.000029      0.003682      0.001476
     -4.99578      1.81603      8.55233         0.000646      0.000202      0.000486
     -7.97888     -4.39716      3.24900        -0.002109     -0.000000     -0.000895
     -7.21585     -2.52605     11.53207        -0.001018      0.000475     -0.001240
     -7.09098      2.21931      5.65517        -0.001221     -0.000974      0.001078
    -10.07561     -2.20387      2.08113        -0.000248     -0.001287      0.000575
      0.06551      2.19913      9.33954        -0.000931      0.000468     -0.001402
     -2.88343     -2.20418      5.81219        -0.000252      0.000174      0.000804
     -2.88343      2.20418      5.81219        -0.000252     -0.000174      0.000804
      0.06551     -2.19913      9.33954        -0.000931     -0.000468     -0.001402
    -10.07561      2.20387      2.08113        -0.000248      0.001287      0.000575
     -7.09098     -2.21931      5.65517        -0.001221      0.000974      0.001078
 -----------------------------------------------------------------------------------
    total drift:                                0.002250     -0.000847      0.002823
```

Step 4:

```
point 1
DAV:  14    -0.706705538565E+03    0.55088E-06   -0.11328E-05 22395   0.255E-02
   1 F= -.70670554E+03 E0= -.70670554E+03  d E =0.000000E+00
  in kB      -9.82505   -13.31758   -83.99382    -0.00000     0.00000     0.59671
  largest force 218.5 meV/Å
point 2
DAV:  16    -0.706856557645E+03   -0.42382E-06   -0.27749E-06 19440   0.212E-02
   1 F= -.70685656E+03 E0= -.70685656E+03  d E =0.000000E+00
  in kB      -1.87975    -3.41742   -76.41164     0.00000     0.00000     0.44356
  largest force 71.2 meV/Å
point 3
DAV:  14    -0.706880768603E+03   -0.34958E-06   -0.78515E-06 20835   0.250E-02
   1 F= -.70688077E+03 E0= -.70688077E+03  d E =0.000000E+00
  in kB      -1.19186    -0.52759   -71.41316     0.00000     0.00000     0.30625
  largest force 122.0 meV/Å
point 4
DAV:  15    -0.706893759529E+03   -0.41669E-07   -0.31587E-06 18675   0.196E-02
   1 F= -.70689376E+03 E0= -.70689376E+03  d E =0.000000E+00
  in kB       0.56192     1.50078   -70.37211     0.00000    -0.00000    -0.06786
  largest force 95.2 meV/Å
point 5
DAV:  14    -0.706929873181E+03   -0.14451E-05   -0.12608E-05 21675   0.269E-02
   1 F= -.70692987E+03 E0= -.70692987E+03  d E =0.000000E+00
  in kB       0.44957    -0.09990   -69.71589     0.00000    -0.00000    -0.54877
  largest force 91.5 meV/Å
point 6
DAV:  15    -0.706986673456E+03   -0.15632E-05   -0.91088E-06 20940   0.246E-02
   1 F= -.70698667E+03 E0= -.70698667E+03  d E =0.000000E+00
  in kB      -1.78407    -2.08905   -69.28276    -0.00000    -0.00000    -1.05047
  largest force 156.2 meV/Å
point 7
DAV:  16    -0.707035802137E+03   -0.65584E-06   -0.42165E-06 20115   0.182E-02
   1 F= -.70703580E+03 E0= -.70703580E+03  d E =0.000000E+00
  in kB      -3.26274    -4.73514   -67.77260    -0.00000    -0.00000    -1.30529
  largest force 157.5 meV/Å
point 8
DAV:  15    -0.707073053283E+03   -0.11571E-05   -0.76422E-06 20700   0.214E-02
   1 F= -.70707305E+03 E0= -.70707305E+03  d E =0.000000E+00
  in kB      -3.31191    -3.80933   -64.92605     0.00000     0.00000    -2.18190
  largest force 162.1 meV/Å
point 9
DAV:  14    -0.707044252594E+03   -0.11421E-05   -0.15667E-05 22350   0.271E-02
   1 F= -.70704425E+03 E0= -.70704425E+03  d E =0.000000E+00
  in kB      -0.87367    -1.44198   -62.23757     0.00000    -0.00000     2.36906
  largest force 349.1 meV/Å
point 10
DAV:  14    -0.707103309925E+03   -0.13632E-05   -0.82560E-06 22485   0.207E-02
   1 F= -.70710331E+03 E0= -.70710331E+03  d E =0.000000E+00
  in kB      -0.10103    -0.57568   -62.05764     0.00000     0.00000    -1.39008
  largest force 72.1 meV/Å
point 11
DAV:  13    -0.707112296533E+03   -0.13928E-05   -0.37292E-06 19695   0.176E-02
   1 F= -.70711230E+03 E0= -.70711230E+03  d E =0.000000E+00
  in kB      -0.17591     0.08039   -61.35686     0.00000     0.00000    -0.64772
  largest force 53.3 meV/Å
point 12
DAV:  22    -0.707112304223E+03    0.18081E-06   -0.16175E-05 28665   0.273E-02
   1 F= -.70711230E+03 E0= -.70711230E+03  d E =0.000000E+00
  in kB      -0.17546     0.08257   -61.35009     0.00000     0.00000    -0.65150
  largest force 53.7 meV/Å
point 13
DAV:  12    -0.707116253774E+03   -0.77865E-06   -0.65702E-06 20385   0.238E-02
   1 F= -.70711625E+03 E0= -.70711625E+03  d E =0.000000E+00
  in kB      -0.68801    -0.30231   -61.77727     0.00000     0.00000     0.32452
  largest force 17.8 meV/Å
point 14
DAV:  10    -0.707117234705E+03   -0.14339E-05   -0.90988E-06 23145   0.203E-02
   1 F= -.70711723E+03 E0= -.70711723E+03  d E =0.000000E+00
  in kB      -0.82734    -0.35553   -61.62156    -0.00000    -0.00000     0.22304
  largest force 12.3 meV/Å
```

The last point's cell, positions and forces are:

```
  volume of cell :     1052.04
      direct lattice vectors                 reciprocal lattice vectors
     0.000000000  8.650053291 -0.000000000    -0.052144439  0.115606224  0.043519364
   -10.004871775 -4.325026645 -0.498592371    -0.100189356  0.000000000  0.004776770
     0.580960828 -4.325026645 12.185239563    -0.004099521  0.000000000  0.082261958

 POSITION                                       TOTAL-FORCE (eV/Angst)
 -----------------------------------------------------------------------------------
     -7.06268     -0.00000     10.24459         0.004101     -0.000000     -0.003413
     -4.65086     -4.32503     10.08251        -0.000453     -0.000000      0.000881
     -9.59480     -2.45292      5.70062         0.002755      0.000809     -0.001210
     -9.59480     -6.19714      5.70062         0.002755     -0.000809     -0.001210
     -7.60816     -4.32503      8.12841        -0.004272     -0.000000      0.003325
     -7.79869     -0.00000      7.41915        -0.004348     -0.000000     -0.004965
     -1.58022      0.00000      3.78683        -0.004278     -0.000000      0.005068
     -1.34040      4.32503      4.27091        -0.002226      0.000000     -0.008990
     -1.62722     -0.00000      8.46545        -0.002349     -0.000000     -0.004312
     -1.64995      4.32503      8.38515         0.001522     -0.000000     -0.001589
     -7.65275     -0.00000      3.14741         0.007312     -0.000000      0.000601
     -4.19293     -2.57826      2.89512        -0.001847     -0.002050     -0.000284
     -4.63557      4.32503      5.85734         0.001263      0.000000      0.006478
     -4.61401     -0.00000      5.49763         0.000433     -0.000000      0.009225
     -0.22235      0.00000      0.26219        -0.000606     -0.000000     -0.003077
     -0.47575      4.32503      0.29390        -0.000701     -0.000000     -0.001517
     -4.82883     -0.00000      0.83906         0.010399     -0.000000     -0.006558
     -5.34989      4.32503     -0.05509         0.002438     -0.000000      0.002580
     -2.36078      2.20772     11.24543        -0.001478     -0.005690      0.007256
     -4.82093     -1.79601      8.60649         0.002624      0.002428     -0.003424
     -4.19293      2.57826      2.89512        -0.001847      0.002050     -0.000284
     -6.95042     -6.08379     11.67438         0.001308      0.000295      0.002388
     -2.36078     -2.20772     11.24543        -0.001478      0.005690      0.007256
     -4.82093      1.79601      8.60649         0.002624     -0.002428     -0.003424
     -7.56706     -4.32503      3.07056         0.004291     -0.000000     -0.004092
     -6.95042     -2.56626     11.67438         0.001308     -0.000295      0.002388
     -6.66701      2.18746      5.39733        -0.005912      0.000958      0.001621
     -9.76143     -2.15455      2.04084        -0.008192      0.002088      0.004236
     -9.45675     -2.08167      9.39191         0.005995      0.001947      0.001533
     -2.57059     -2.12263      6.17907        -0.001516      0.003556     -0.006939
     -2.57059      2.12263      6.17907        -0.001516     -0.003556     -0.006939
     -9.45675     -6.56838      9.39191         0.005995     -0.001947      0.001533
     -9.76143      2.15455      2.04084        -0.008192     -0.002088      0.004236
     -6.66701     -2.18746      5.39733        -0.005912     -0.000958      0.001621
 -----------------------------------------------------------------------------------
    total drift:                               -0.013027     -0.000232     -0.002318
```

The table follows the longest of each kind of bond that the unstrained crystal has, which are the contacts within 1.2 times an atom's nearest distance and under 1 Å longer than the sum of the covalent radii. Together, the steps are:

| strain (%) | stress (GPa) | energy (meV/atom) | volume (Å³/atom) | space group | longest Sn–Y (Å) | longest Y–Y (Å) | longest Y–Zn (Å) |
| --- | --- | --- | --- | --- | --- | --- | --- |
| 0.00 | -0.012 | 0.00 | 29.189 | Cm | 3.398 | 3.877 | 3.775 |
| 4.00 | 2.458 | 8.90 | 29.712 | Cm | 3.539 | 4.073 | 3.732 |
| 8.16 | 4.108 | 34.33 | 30.209 | Cm | 3.700 | 4.713 | 3.714 |
| 12.49 | 5.994 | 72.51 | 30.766 | Cm | 3.741 | 5.054 | 3.970 |
| 17.03 | 6.114 | 116.13 | 30.942 | Cm | 4.717 | 5.898 | 4.225 |

In the relaxed steps the other five stresses stay within 0.022 GPa of the unstrained cell's. The first step's rise in stress over its strain is 61.8 GPa, where the elastic tensor, calculated separately, gives 57.3 for a very small one. The work of a step is the mean of stress times volume at its two ends, times its logarithmic strain, summed over the components. Up to step 4 that comes to 115.6 meV per atom, against a rise in energy of 116.1.

The stress was at its highest in the last relaxed step, and the next step did not finish, so that stress, 6.11 GPa at a strain of 17.0%, is only a lower bound on this path's strength. By the last relaxed step a new bond has formed, Sn–Zn, from 4.33 Å at rest to 3.29, so the structure is rearranging and not only stretching. A contact that was no bond at rest counts as a new one once it comes from beyond 1.25 to within 1.15 times its atom's nearest distance at rest, or from beyond 1.5 to within 1.2, if it is then under 1 Å longer than the sum of the covalent radii.

### The shear on (0 0 −1) along [0 1 0]

In Cartesian axes the plane's normal is (0.00, 0.00, -1.00), and the side that it faces slides along (0.00, 1.00, 0.00). Each step adds a strain of 5.3% to the last cell.

Step 1:

```
point 1
DAV:  14    -0.710758038352E+03    0.13216E-06   -0.18158E-06 19680   0.177E-02
   1 F= -.71075804E+03 E0= -.71075804E+03  d E =0.000000E+00
  in kB      -0.08369    -0.07231    -0.58611    -0.31805    18.52604     0.05971
  largest force 67.5 meV/Å
point 2
DAV:  12    -0.710764675097E+03   -0.98500E-06   -0.26588E-06 20040   0.236E-02
   1 F= -.71076468E+03 E0= -.71076468E+03  d E =0.000000E+00
  in kB      -0.65662    -0.52617    -0.02823    -0.14800    18.07271     0.09804
  largest force 33.9 meV/Å
point 3
DAV:   9    -0.710765895911E+03   -0.14052E-05   -0.87357E-06 26130   0.255E-02
   1 F= -.71076590E+03 E0= -.71076590E+03  d E =0.000000E+00
  in kB      -0.71930    -0.44376    -0.44598     0.04522    17.79982     0.03664
  largest force 11.1 meV/Å
point 4
DAV:   9    -0.710766061409E+03   -0.11651E-05   -0.26045E-06 19755   0.204E-02
   1 F= -.71076606E+03 E0= -.71076606E+03  d E =0.000000E+00
  in kB      -0.59728    -0.40707    -0.42535    -0.01652    17.79892     0.04228
  largest force 9.6 meV/Å
```
